# A shear to the peak of the stress for S2: LuTa3SeBr22

Its self-consistent runs, the preliminary ones and those for corrections included. Energies and band edges depend on the cutoff and k-points, and different programs and functionals share no zero. A gap that is reported also takes in k-points off these meshes
| Program | Functional | Cutoff (eV) | Cell | Å³/atom | k-points | Energy (eV) | Band edges on its mesh (eV) | Pressure (GPa) | Largest force (eV/Å) |
| --- | --- | --- | --- | --- | --- | --- | --- | --- | --- |
| Our DFT code | r2scan+rvv10 | 500 | Lu1Ta3Se1Br22 | 30.988 | 10 | −111482.68194 | 2.7395 4.7813 | −0.000 | 0.0013 |
| Our DFT code | r2scan+rvv10 | 500 | Lu1Ta3Se1Br22 | 30.988 | 26 | −111482.68222 | 2.7408 4.7813 | −0.001 | 0.0015 |
| Our DFT code | r2scan+rvv10 | 500 | Lu1Ta3Se1Br22 | 30.988 | 13 | −111482.67961 | 2.7472 4.7826 | 0.006 | 0.0012 |
| Our DFT code | r2scan+rvv10 | 500 | Lu1Ta3Se1Br22 | 31.297 | 13 | −111482.67287 | 2.6369 4.6850 | −0.127 | 0.0010 |
| Our DFT code | r2scan+rvv10 | 500 | Lu1Ta3Se1Br22 | 31.297 | 13 | −111482.67328 | 2.6398 4.6505 | −0.116 | 0.0016 |
| Our DFT code | r2scan+rvv10 | 500 | Lu1Ta3Se1Br22 | 31.297 | 13 | −111482.67391 | 2.6329 4.6805 | −0.103 | 0.0006 |
| Our DFT code | r2scan+rvv10 | 500 | Lu1Ta3Se1Br22 | 30.988 | 13 | −111482.67765 | 2.7439 4.7767 | 0.009 | 0.0013 |
| Our DFT code | r2scan+rvv10 | 500 | Lu1Ta3Se1Br22 | 30.988 | 13 | −111482.67794 | 2.7515 4.7803 | 0.006 | 0.0012 |
| Our DFT code | r2scan+rvv10 | 500 | Lu1Ta3Se1Br22 | 31.005 | 13 | −111482.67965 | 2.7401 4.7773 | −0.001 | 0.0012 |
| Our DFT code | r2scan+rvv10 | 500 | Lu1Ta3Se1Br22 | 31.057 | 13 | −111482.64190 | 2.7282 4.7657 | 0.033 | 0.0018 |
| Our DFT code | r2scan+rvv10 | 500 | Lu1Ta3Se1Br22 | 31.146 | 13 | −111482.64324 | 2.6920 4.7337 | 0.001 | 0.0008 |
| Our DFT code | r2scan+rvv10 | 500 | Lu1Ta3Se1Br22 | 31.148 | 13 | −111482.64327 | 2.6909 4.7334 | 0.000 | 0.0018 |
| Our DFT code | r2scan+rvv10 | 500 | Lu1Ta3Se1Br22 | 31.338 | 13 | −111482.55355 | 2.6468 4.6717 | 0.048 | 0.0016 |
| Our DFT code | r2scan+rvv10 | 500 | Lu1Ta3Se1Br22 | 31.481 | 13 | −111482.56186 | 2.5853 4.6181 | −0.008 | 0.0013 |
| Our DFT code | r2scan+rvv10 | 500 | Lu1Ta3Se1Br22 | 31.467 | 13 | −111482.56260 | 2.5877 4.6233 | −0.005 | 0.0025 |
| Our DFT code | r2scan+rvv10 | 500 | Lu1Ta3Se1Br22 | 31.455 | 13 | −111482.56261 | 2.5921 4.6264 | −0.000 | 0.0013 |
| Our DFT code | r2scan+rvv10 | 500 | Lu1Ta3Se1Br22 | 31.076 | 13 | −111482.66635 | 2.7127 4.7559 | −0.006 | 0.0018 |
| Our DFT code | r2scan+rvv10 | 500 | Lu1Ta3Se1Br22 | 31.061 | 13 | −111482.66643 | 2.7188 4.7611 | −0.001 | 0.0008 |
| Our DFT code | r2scan+rvv10 | 500 | Lu1Ta3Se1Br22 | 31.302 | 13 | −111482.60254 | 2.6412 4.6808 | 0.000 | 0.0018 |
| Our DFT code | r2scan+rvv10 | 500 | Lu1Ta3Se1Br22 | 31.299 | 13 | −111482.60278 | 2.6428 4.6824 | 0.000 | 0.0018 |
| Our DFT code | r2scan+rvv10 | 500 | Lu1Ta3Se1Br22 | 31.224 | 13 | −111482.62383 | 2.6665 4.7072 | −0.001 | 0.0018 |
| Our DFT code | r2scan+rvv10 | 500 | Lu1Ta3Se1Br22 | 31.221 | 13 | −111482.62389 | 2.6681 4.7090 | 0.000 | 0.0009 |
| Our DFT code | r2scan+rvv10 | 500 | Lu1Ta3Se1Br22 | 31.377 | 13 | −111482.58179 | 2.6177 4.6544 | 0.001 | 0.0010 |
| Our DFT code | r2scan+rvv10 | 500 | Lu1Ta3Se1Br22 | 31.380 | 13 | −111482.58182 | 2.6171 4.6536 | −0.000 | 0.0014 |
